# More states and competing phases in DFT: Mn2Cu2Sn2O9

DFT here is VASP in r²SCAN+rVV10.

MnSnO4, as DFT relaxed it:
Pbcn; a 4.519, b 11.515, c 4.820, α 90.0, β 90.0, γ 90.0
Mn 4c 0.000 0.064 0.750
Sn 4c 0.500 0.172 0.250
O 8d 0.768 0.050 0.070
O 8d 0.776 0.184 0.594
Mn has 6 O at 1.87–1.89 Å; Sn has 6 O at 2.05–2.08 Å.

The relaxation of MnSnO4 on the coarser k-mesh, printed by the script:
step   energy/eV  volume/Å³  force/(eV/Å)  pressure/GPa  cycles
   1  -302.11611    248.699         0.177         1.828      25
   2  -302.13575    250.731        0.0058         0.352      15
   3  -302.13553    251.206        0.0023         -0.25      15
   4  -302.13549    251.009        0.0016        -0.203      17
   5   -302.1347    250.195        0.0041          0.55      14
   6  -302.13604    250.789        0.0018         0.042      15

VASP's OSZICAR for MnSnO4, on the final 5×5×2 k-mesh:
       N       E                     dE             d eps       ncg     rms          rms(c)
DAV:   1     0.665111549464E+04    0.66511E+04   -0.67236E+04 17808   0.990E+03
DAV:   2     0.259296224835E+04   -0.40582E+04   -0.34783E+04 15136   0.253E+03
DAV:   3     0.492123888824E+03   -0.21008E+04   -0.19647E+04 15848   0.104E+03
DAV:   4    -0.178719725641E+03   -0.67084E+03   -0.61855E+03 18320   0.680E+02
DAV:   5    -0.364297936939E+03   -0.18558E+03   -0.17455E+03 18912   0.526E+02
DAV:   6    -0.414525909544E+03   -0.50228E+02   -0.47885E+02 19584   0.296E+02    0.733E+01
DAV:   7    -0.295119233151E+03    0.11941E+03   -0.14513E+02 15576   0.259E+02    0.354E+01
DAV:   8    -0.300778491891E+03   -0.56593E+01   -0.10256E+02 19584   0.124E+02    0.256E+01
DAV:   9    -0.301341063755E+03   -0.56257E+00   -0.16264E+01 15072   0.138E+02    0.189E+01
DAV:  10    -0.301882522928E+03   -0.54146E+00   -0.21031E+01 19584   0.946E+01    0.883E+00
DAV:  11    -0.302502253784E+03   -0.61973E+00   -0.56743E+00 15944   0.481E+01    0.944E+00
DAV:  12    -0.302737117153E+03   -0.23486E+00   -0.29552E+00 19584   0.188E+01    0.859E+00
DAV:  13    -0.302346985913E+03    0.39013E+00   -0.35543E-01 18120   0.182E+01    0.460E+00
DAV:  14    -0.302140262811E+03    0.20672E+00   -0.12706E+00 19088   0.238E+01    0.176E+00
DAV:  15    -0.302131255789E+03    0.90070E-02   -0.15674E-01 16016   0.103E+01    0.121E+00
DAV:  16    -0.302147606689E+03   -0.16351E-01   -0.81310E-02 19544   0.496E+00    0.552E-01
DAV:  17    -0.302149732073E+03   -0.21254E-02   -0.16612E-02 19536   0.175E+00    0.527E-01
DAV:  18    -0.302150277785E+03   -0.54571E-03   -0.31616E-03 19192   0.926E-01    0.362E-01
DAV:  19    -0.302150433044E+03   -0.15526E-03   -0.88747E-04 19064   0.475E-01    0.112E-01
DAV:  20    -0.302150390897E+03    0.42147E-04   -0.26283E-04 15224   0.579E-01    0.394E-02
DAV:  21    -0.302150404742E+03   -0.13845E-04   -0.29677E-04 15720   0.170E-01    0.249E-02
DAV:  22    -0.302150401919E+03    0.28233E-05   -0.14212E-05  7856   0.865E-02
   1 F= -.30215040E+03 E0= -.30215040E+03  d E =-.604180E-29  mag=    11.9999

Mn3Cu2O8, as DFT relaxed it:
C2/m; a 9.546, b 5.604, c 4.895, α 90.0, β 100.5, γ 90.0
Mn 2a 0.000 0.000 0.000
Mn 4h 0.000 0.742 0.500
Cu 4i 0.219 0.500 0.066
O 4i 0.602 0.500 0.362
O 4i 0.895 0.500 0.612
O 8j 0.882 0.230 0.138
Mn has 6 O at 1.83–1.93 Å; Cu has 5 O at 1.97–2.07 Å.

The relaxation of Mn3Cu2O8 on the coarser k-mesh, printed by the script:
step   energy/eV  volume/Å³  force/(eV/Å)  pressure/GPa  cycles
   1  -137.06282    129.994        0.1012        -2.008      24
   2  -137.07642    128.551         0.034          0.05      13
   3  -137.07696    128.577        0.0145         0.531      12
   4  -137.07573     128.99        0.0364        -0.388      16
   5  -137.07674    128.785        0.0033        -0.157      15
   6   -137.0769    128.737        0.0021         0.021      17

VASP's OSZICAR for Mn3Cu2O8, on the final 5×5×5 k-mesh:
       N       E                     dE             d eps       ncg     rms          rms(c)
DAV:   1     0.271182048683E+04    0.27118E+04   -0.60124E+04 15620   0.276E+03
DAV:   2     0.340998930171E+03   -0.23708E+04   -0.22678E+04 16252   0.113E+03
DAV:   3    -0.144226747293E+03   -0.48523E+03   -0.44165E+03 22260   0.598E+02
DAV:   4    -0.208789523587E+03   -0.64563E+02   -0.60593E+02 23528   0.242E+02
DAV:   5    -0.214767181610E+03   -0.59777E+01   -0.57509E+01 23136   0.710E+01
DAV:   6    -0.215401399329E+03   -0.63422E+00   -0.61733E+00 23496   0.259E+01    0.492E+01
DAV:   7    -0.141456224120E+03    0.73945E+02   -0.94680E+01 20016   0.197E+02    0.381E+01
DAV:   8    -0.140820512568E+03    0.63571E+00   -0.65146E+01 22136   0.135E+02    0.422E+01
DAV:   9    -0.137469795723E+03    0.33507E+01   -0.14495E+01 22744   0.662E+01    0.272E+01
DAV:  10    -0.136598778306E+03    0.87102E+00   -0.48510E+00 18888   0.539E+01    0.109E+01
DAV:  11    -0.136772819729E+03   -0.17404E+00   -0.20361E+00 23288   0.245E+01    0.828E+00
DAV:  12    -0.137095860992E+03   -0.32304E+00   -0.72282E-01 23080   0.183E+01    0.497E+00
DAV:  13    -0.137114145884E+03   -0.18285E-01   -0.35299E-01 23192   0.843E+00    0.314E+00
DAV:  14    -0.137088191234E+03    0.25955E-01   -0.11777E-01 21696   0.945E+00    0.150E+00
DAV:  15    -0.137072273000E+03    0.15918E-01   -0.68664E-02 22624   0.424E+00    0.992E-01
DAV:  16    -0.137075679070E+03   -0.34061E-02   -0.40190E-02 22952   0.482E+00    0.497E-01
DAV:  17    -0.137076737110E+03   -0.10580E-02   -0.11739E-02 23008   0.135E+00    0.272E-01
DAV:  18    -0.137076564954E+03    0.17216E-03   -0.72577E-04 23104   0.398E-01    0.243E-01
DAV:  19    -0.137076734644E+03   -0.16969E-03   -0.12526E-03 21936   0.762E-01    0.949E-02
DAV:  20    -0.137076839648E+03   -0.10500E-03   -0.38917E-04 21880   0.387E-01    0.554E-02
DAV:  21    -0.137076843253E+03   -0.36050E-05   -0.92364E-05 18912   0.161E-01    0.423E-02
DAV:  22    -0.137076835313E+03    0.79401E-05   -0.37395E-05 15816   0.105E-01    0.184E-02
DAV:  23    -0.137076830965E+03    0.43479E-05   -0.33379E-06  8680   0.591E-02    0.898E-03
DAV:  24    -0.137076831887E+03   -0.92130E-06   -0.32529E-06  8064   0.383E-02
   1 F= -.13707683E+03 E0= -.13707683E+03  d E =-.103004E-10  mag=     6.9999

Mn5CuO8, as DFT relaxed it:
R-3m; a 5.977, b 5.977, c 14.560, α 90.0, β 90.0, γ 120.0
Mn 9d 0.833 0.167 0.167
Mn 6c 0.333 0.667 0.048
Cu 3a 0.000 0.000 0.000
O 18h 0.970 0.485 0.238
O 6c 0.333 0.667 0.421
Mn has 4 or 6 O at 1.95–2.07 Å; Cu has 6 O at 2.10 Å.

The relaxation of Mn5CuO8 on the coarser k-mesh, printed by the script:
step   energy/eV  volume/Å³  force/(eV/Å)  pressure/GPa  cycles
   1  -163.19022    150.613        0.0358        -0.648      24
   2  -163.19257    150.054        0.0132         0.191      15
   3  -163.19248     150.16        0.0057        -0.115      18

VASP's OSZICAR for Mn5CuO8, on the final 7×7×7 k-mesh:
       N       E                     dE             d eps       ncg     rms          rms(c)
DAV:   1     0.388207410414E+04    0.38821E+04   -0.65708E+04 20296   0.288E+03
DAV:   2     0.606435585273E+03   -0.32756E+04   -0.31168E+04 20697   0.123E+03
DAV:   3    -0.954535457070E+02   -0.70189E+03   -0.65056E+03 29344   0.751E+02
DAV:   4    -0.222379211604E+03   -0.12693E+03   -0.11099E+03 30827   0.351E+02
DAV:   5    -0.243365548207E+03   -0.20986E+02   -0.19573E+02 30320   0.168E+02
DAV:   6    -0.246554253975E+03   -0.31887E+01   -0.30004E+01 31072   0.469E+01    0.434E+01
DAV:   7    -0.164072573498E+03    0.82482E+02   -0.99031E+01 26504   0.170E+02    0.219E+01
DAV:   8    -0.163219140455E+03    0.85343E+00   -0.41511E+01 29888   0.648E+01    0.213E+01
DAV:   9    -0.162934203159E+03    0.28494E+00   -0.74117E+00 28863   0.457E+01    0.102E+01
DAV:  10    -0.163181243614E+03   -0.24704E+00   -0.18096E+00 26272   0.278E+01    0.772E+00
DAV:  11    -0.163185969264E+03   -0.47257E-02   -0.10084E+00 28384   0.119E+01    0.658E+00
DAV:  12    -0.163176851161E+03    0.91181E-02   -0.56694E-01 28944   0.609E+00    0.252E+00
DAV:  13    -0.163235100350E+03   -0.58249E-01   -0.38119E-01 27688   0.670E+00    0.394E+00
DAV:  14    -0.163211731300E+03    0.23369E-01   -0.26602E-01 25960   0.513E+00    0.910E-01
DAV:  15    -0.163216226721E+03   -0.44954E-02   -0.21124E-02 29392   0.150E+00    0.123E+00
DAV:  16    -0.163213810310E+03    0.24164E-02   -0.27605E-02 29376   0.114E+00    0.378E-01
DAV:  17    -0.163214707022E+03   -0.89671E-03   -0.27040E-03 29384   0.651E-01    0.442E-01
DAV:  18    -0.163214598749E+03    0.10827E-03   -0.27052E-03 26544   0.405E-01    0.101E-01
DAV:  19    -0.163214883147E+03   -0.28440E-03   -0.95174E-04 28520   0.287E-01    0.271E-01
DAV:  20    -0.163214779023E+03    0.10412E-03   -0.58344E-04 22304   0.208E-01    0.707E-02
DAV:  21    -0.163214774401E+03    0.46226E-05   -0.10552E-04 23368   0.955E-02    0.226E-02
DAV:  22    -0.163214785993E+03   -0.11592E-04   -0.63584E-06 11272   0.533E-02    0.307E-02
DAV:  23    -0.163214786455E+03   -0.46185E-06   -0.66866E-06 10280   0.412E-02
   1 F= -.16321479E+03 E0= -.16318918E+03  d E =-.512066E-01  mag=    19.9999

Cu4O3, as DFT relaxed it:
I41/amd (origin choice 1); a 5.769, b 5.769, c 9.852, α 90.0, β 90.0, γ 90.0
Cu 8d 0.000 0.750 0.625
Cu 8c 0.250 0.000 0.875
O 4b 0.500 0.500 0.000
O 8e 0.500 0.000 0.512
Cu has 2 or 4 O at 1.82–1.97 Å.

The relaxation of Cu4O3 on the coarser k-mesh, printed by the script:
step   energy/eV  volume/Å³  force/(eV/Å)  pressure/GPa  cycles
   1   -128.1572    165.654        0.0616        -1.308      20
   2   -128.1658    163.756          0.01         0.082      12
   3  -128.16617    163.951        0.0015         0.047      15

VASP's OSZICAR for Cu4O3, on the final 7×7×7 k-mesh:
       N       E                     dE             d eps       ncg     rms          rms(c)
DAV:   1     0.170360090197E+04    0.17036E+04   -0.70608E+04 12968   0.203E+03
DAV:   2     0.653339244161E+02   -0.16383E+04   -0.15459E+04 14909   0.726E+02
DAV:   3    -0.167220517282E+03   -0.23255E+03   -0.21859E+03 21400   0.300E+02
DAV:   4    -0.181558463558E+03   -0.14338E+02   -0.13892E+02 19600   0.785E+01
DAV:   5    -0.182264990471E+03   -0.70653E+00   -0.70104E+00 21088   0.191E+01
DAV:   6    -0.182300104350E+03   -0.35114E-01   -0.35000E-01 19536   0.407E+00    0.400E+01
DAV:   7    -0.129115787814E+03    0.53184E+02   -0.89104E+01 17936   0.100E+02    0.453E+01
DAV:   8    -0.128538925419E+03    0.57686E+00   -0.11744E+01 20280   0.259E+01    0.321E+01
DAV:   9    -0.128150935219E+03    0.38799E+00   -0.36503E+00 16862   0.201E+01    0.141E+01
DAV:  10    -0.128165310778E+03   -0.14376E-01   -0.11727E+00 20183   0.145E+01    0.817E+00
DAV:  11    -0.128231420320E+03   -0.66110E-01   -0.55826E-01 20272   0.491E+00    0.283E+00
DAV:  12    -0.128163969101E+03    0.67451E-01   -0.21248E-01 17942   0.648E+00    0.119E+00
DAV:  13    -0.128169523656E+03   -0.55546E-02   -0.10563E-01 22928   0.281E+00    0.640E-01
DAV:  14    -0.128167756788E+03    0.17669E-02   -0.10348E-02 19512   0.112E+00    0.371E-01
DAV:  15    -0.128168307084E+03   -0.55030E-03   -0.26265E-03 21608   0.382E-01    0.145E-01
DAV:  16    -0.128168473927E+03   -0.16684E-03   -0.31143E-04 18080   0.123E-01    0.113E-01
DAV:  17    -0.128168531308E+03   -0.57380E-04   -0.69860E-05 15144   0.117E-01    0.294E-02
DAV:  18    -0.128168531796E+03   -0.48837E-06   -0.19909E-05 13712   0.537E-02
   1 F= -.12816853E+03 E0= -.12816513E+03  d E =-.679851E-02  mag=     3.9209

Cu6SnO8, as DFT relaxed it:
Fm-3m; a 9.142, b 9.142, c 9.142, α 90.0, β 90.0, γ 90.0
Cu 24d 0.000 0.250 0.750
Sn 4a 0.000 0.000 0.000
O 32f 0.139 0.639 0.639
Cu has 4 O at 1.92 Å; Sn has 8 O at 2.20 Å.

The relaxation of Cu6SnO8 on the coarser k-mesh, printed by the script:
step   energy/eV  volume/Å³  force/(eV/Å)  pressure/GPa  cycles
   1  -147.67233    189.037        0.1441          0.53      37
   2   -147.7319    189.718        0.1404         0.893       5
   3   -147.5338    196.119        0.8414        -3.127      25
   4  -147.74078    190.984        0.0021         0.017      14

VASP's OSZICAR for Cu6SnO8, on the final 6×6×6 k-mesh:
       N       E                     dE             d eps       ncg     rms          rms(c)
DAV:   1     0.174059354597E+04    0.17406E+04   -0.66634E+04  8464   0.680E+03
DAV:   2     0.162203961830E+03   -0.15784E+04   -0.14646E+04  9968   0.151E+03
DAV:   3    -0.175402502521E+03   -0.33761E+03   -0.31994E+03 10128   0.429E+02
DAV:   4    -0.206131350883E+03   -0.30729E+02   -0.29884E+02 10568   0.123E+02
DAV:   5    -0.208056101300E+03   -0.19248E+01   -0.18967E+01 10412   0.275E+01
DAV:   6    -0.208167024031E+03   -0.11092E+00   -0.10971E+00  9136   0.634E+00    0.441E+01
DAV:   7    -0.148663410388E+03    0.59504E+02   -0.97037E+01  7576   0.128E+02    0.518E+01
DAV:   8    -0.148537405073E+03    0.12601E+00   -0.20737E+01 10080   0.472E+01    0.351E+01
DAV:   9    -0.147766071719E+03    0.77133E+00   -0.42121E+00  9336   0.400E+01    0.170E+01
DAV:  10    -0.147963249554E+03   -0.19718E+00   -0.40962E+00 10696   0.345E+01    0.588E+00
DAV:  11    -0.147903743899E+03    0.59506E-01   -0.89054E-01 10040   0.966E+00    0.461E+00
DAV:  12    -0.147765533850E+03    0.13821E+00   -0.26518E-01  9808   0.985E+00    0.276E+00
DAV:  13    -0.147742889643E+03    0.22644E-01   -0.14265E-01 10364   0.424E+00    0.111E+00
DAV:  14    -0.147744416712E+03   -0.15271E-02   -0.13167E-02  8196   0.104E+00    0.588E-01
DAV:  15    -0.147744881470E+03   -0.46476E-03   -0.31745E-03  9024   0.866E-01    0.318E-01
DAV:  16    -0.147744705282E+03    0.17619E-03   -0.10758E-03 10080   0.431E-01    0.204E-01
DAV:  17    -0.147744770644E+03   -0.65362E-04   -0.16230E-04  8328   0.163E-01    0.901E-02
DAV:  18    -0.147744772992E+03   -0.23472E-05   -0.63151E-05  6848   0.144E-01    0.228E-02
DAV:  19    -0.147744774578E+03   -0.15866E-05   -0.25378E-05  6568   0.415E-02
   1 F= -.14774477E+03 E0= -.14773723E+03  d E =-.150986E-01  mag=     5.8319

MnO2, as DFT relaxed it:
P42/mnm; a 4.388, b 4.388, c 2.861, α 90.0, β 90.0, γ 90.0
Mn 2a 0.000 0.000 0.000
O 4f 0.305 0.305 0.000
Mn has 6 O at 1.87–1.89 Å.

The relaxation of MnO2 on the coarser k-mesh, printed by the script:
step  energy/eV  volume/Å³  force/(eV/Å)  pressure/GPa  cycles
   1  -67.55529     55.516        0.0118        -1.947      21
   2  -67.55778     55.044        0.0001         0.233      11
   3  -67.55775     55.092        0.0011        -0.012      13

VASP's OSZICAR for MnO2, on the final 8×5×5 k-mesh:
       N       E                     dE             d eps       ncg     rms          rms(c)
DAV:   1     0.617342445938E+03    0.61734E+03   -0.35095E+04  8656   0.223E+03
DAV:   2    -0.771126697252E+02   -0.69446E+03   -0.64792E+03  9248   0.833E+02
DAV:   3    -0.109115864554E+03   -0.32003E+02   -0.31692E+02  9584   0.183E+02
DAV:   4    -0.109698789464E+03   -0.58292E+00   -0.58258E+00  7968   0.257E+01
DAV:   5    -0.109747003424E+03   -0.48214E-01   -0.48211E-01  9344   0.720E+00
DAV:   6    -0.109748473015E+03   -0.14696E-02   -0.14696E-02  8784   0.137E+00    0.328E+01
DAV:   7    -0.695015794347E+02    0.40247E+02   -0.25740E+01  7824   0.138E+02    0.129E+01
DAV:   8    -0.681264397111E+02    0.13751E+01   -0.22918E+01 11408   0.102E+02    0.104E+01
DAV:   9    -0.679395561417E+02    0.18688E+00   -0.99703E+00  9408   0.810E+01    0.543E+00
DAV:  10    -0.674998127621E+02    0.43974E+00   -0.16313E+00 11248   0.268E+01    0.201E+00
DAV:  11    -0.675958398907E+02   -0.96027E-01   -0.33552E-01 10016   0.788E+00    0.219E+00
DAV:  12    -0.675595052394E+02    0.36335E-01   -0.19031E-01 10336   0.116E+01    0.352E-01
DAV:  13    -0.675587077737E+02    0.79747E-03   -0.19482E-02 11408   0.201E+00    0.304E-01
DAV:  14    -0.675592449740E+02   -0.53720E-03   -0.22340E-03  9280   0.130E+00    0.116E-01
DAV:  15    -0.675591392474E+02    0.10573E-03   -0.42780E-04 11456   0.240E-01    0.576E-02
DAV:  16    -0.675590899666E+02    0.49281E-04   -0.99111E-05 10544   0.139E-01    0.138E-02
DAV:  17    -0.675590933295E+02   -0.33629E-05   -0.12259E-05  6928   0.780E-02    0.390E-03
DAV:  18    -0.675590954700E+02   -0.21405E-05   -0.26276E-06  5520   0.207E-02    0.239E-03
DAV:  19    -0.675590964429E+02   -0.97293E-06   -0.71252E-07  4496   0.102E-02
   1 F= -.67559096E+02 E0= -.67559096E+02  d E =-.209008E-12  mag=     6.0000

MnCuO3, as DFT relaxed it:
R-3; a 4.899, b 4.899, c 13.584, α 90.0, β 90.0, γ 120.0
Mn 6c 0.000 0.000 0.156
Cu 6c 0.333 0.667 0.024
O 18f 0.964 0.650 0.089
Mn has 6 O at 1.87–1.93 Å; Cu has 6 O at 1.98–2.15 Å.

The relaxation of MnCuO3 on the coarser k-mesh, printed by the script:
step   energy/eV  volume/Å³  force/(eV/Å)  pressure/GPa  cycles
   1  -103.17765     94.571        0.1477        -1.246      24
   2  -103.18385     94.118        0.0061         0.065      14

VASP's OSZICAR for MnCuO3, on the final 9×8×7 k-mesh:
       N       E                     dE             d eps       ncg     rms          rms(c)
DAV:   1     0.168503470999E+04    0.16850E+04   -0.51258E+04 82940   0.269E+03
DAV:   2     0.108309662988E+03   -0.15767E+04   -0.15093E+04 87187   0.109E+03
DAV:   3    -0.140094682967E+03   -0.24840E+03   -0.23136E+03114525   0.466E+02
DAV:   4    -0.160467318223E+03   -0.20373E+02   -0.19545E+02119288   0.148E+02
DAV:   5    -0.161352756525E+03   -0.88544E+00   -0.85973E+00112440   0.244E+01
DAV:   6    -0.161413287883E+03   -0.60531E-01   -0.59593E-01117344   0.695E+00    0.438E+01
DAV:   7    -0.111010452240E+03    0.50403E+02   -0.14416E+02105808   0.192E+02    0.551E+01
DAV:   8    -0.107260096554E+03    0.37504E+01   -0.10110E+02114808   0.183E+02    0.370E+01
DAV:   9    -0.103901221314E+03    0.33589E+01   -0.11690E+01114344   0.621E+01    0.291E+01
DAV:  10    -0.104258253791E+03   -0.35703E+00   -0.12376E+01 89048   0.945E+01    0.113E+01
DAV:  11    -0.103645893959E+03    0.61236E+00   -0.29882E+00117048   0.332E+01    0.836E+00
DAV:  12    -0.103113415696E+03    0.53248E+00   -0.22279E+00110632   0.387E+01    0.271E+00
DAV:  13    -0.103185952344E+03   -0.72537E-01   -0.53105E-01114901   0.844E+00    0.187E+00
DAV:  14    -0.103192849460E+03   -0.68971E-02   -0.58192E-02113704   0.470E+00    0.167E+00
DAV:  15    -0.103194293685E+03   -0.14442E-02   -0.45556E-02 99984   0.805E+00    0.560E-01
DAV:  16    -0.103197293936E+03   -0.30003E-02   -0.31785E-02114904   0.358E+00    0.385E-01
DAV:  17    -0.103196475317E+03    0.81862E-03   -0.33291E-03110445   0.192E+00    0.177E-01
DAV:  18    -0.103196503715E+03   -0.28397E-04   -0.21452E-03114080   0.682E-01    0.141E-01
DAV:  19    -0.103196395829E+03    0.10789E-03   -0.18315E-04113647   0.547E-01    0.873E-02
DAV:  20    -0.103196458218E+03   -0.62390E-04   -0.72993E-05100200   0.192E-01    0.487E-02
DAV:  21    -0.103196446591E+03    0.11628E-04   -0.37527E-05 70943   0.133E-01    0.170E-02
DAV:  22    -0.103196446470E+03    0.12086E-06   -0.94095E-06 53048   0.436E-02
   1 F= -.10319645E+03 E0= -.10318437E+03  d E =-.241545E-01  mag=     4.0001

MnSn2O6, as DFT relaxed it:
P42/mnm; a 4.628, b 4.628, c 9.287, α 90.0, β 90.0, γ 90.0
Mn 2b 0.500 0.500 0.000
Sn 4e 0.500 0.500 0.334
O 8j 0.688 0.688 0.157
O 4g 0.708 0.708 0.500
Mn has 6 O at 1.91 Å; Sn has 6 O at 2.05–2.06 Å.

The relaxation of MnSn2O6 on the coarser k-mesh, printed by the script:
step   energy/eV  volume/Å³  force/(eV/Å)  pressure/GPa  cycles
   1  -233.58324    200.505        0.0653        -1.641      23
   2  -233.59391    198.898        0.0077         0.015      11

VASP's OSZICAR for MnSn2O6, on the final 5×5×3 k-mesh:
       N       E                     dE             d eps       ncg     rms          rms(c)
DAV:   1     0.417854182983E+04    0.41785E+04   -0.50993E+04  9040   0.104E+04
DAV:   2     0.147187593304E+04   -0.27067E+04   -0.23979E+04  8696   0.260E+03
DAV:   3     0.215691276121E+03   -0.12562E+04   -0.11580E+04  9136   0.964E+02
DAV:   4    -0.196512624193E+03   -0.41220E+03   -0.39254E+03  9488   0.621E+02
DAV:   5    -0.292722735622E+03   -0.96210E+02   -0.93164E+02  9792   0.459E+02
DAV:   6    -0.315132643781E+03   -0.22410E+02   -0.21944E+02  9984   0.236E+02    0.703E+01
DAV:   7    -0.230456686431E+03    0.84676E+02   -0.77625E+01  8704   0.230E+02    0.347E+01
DAV:   8    -0.232978949995E+03   -0.25223E+01   -0.45675E+01  9984   0.106E+02    0.278E+01
DAV:   9    -0.233382621598E+03   -0.40367E+00   -0.12244E+01  9392   0.156E+02    0.156E+01
DAV:  10    -0.233881775955E+03   -0.49915E+00   -0.13712E+01  9824   0.713E+01    0.986E+00
DAV:  11    -0.234330870986E+03   -0.44910E+00   -0.25066E+00  9024   0.470E+01    0.973E+00
DAV:  12    -0.233660376748E+03    0.67049E+00   -0.14764E+00  8400   0.455E+01    0.305E+00
DAV:  13    -0.233636162981E+03    0.24214E-01   -0.74263E-01  9936   0.117E+01    0.227E+00
DAV:  14    -0.233649625443E+03   -0.13462E-01   -0.14604E-01  8736   0.146E+01    0.221E+00
DAV:  15    -0.233590859170E+03    0.58766E-01   -0.19129E-01  9696   0.149E+01    0.450E-01
DAV:  16    -0.233595286363E+03   -0.44272E-02   -0.61114E-02  9576   0.419E+00    0.501E-01
DAV:  17    -0.233596357163E+03   -0.10708E-02   -0.12884E-02  9976   0.141E+00    0.444E-01
DAV:  18    -0.233595852393E+03    0.50477E-03   -0.10968E-03  9328   0.579E-01    0.254E-01
DAV:  19    -0.233595541452E+03    0.31094E-03   -0.19597E-03  8976   0.144E+00    0.236E-01
DAV:  20    -0.233595516230E+03    0.25222E-04   -0.56918E-04  9192   0.541E-01    0.473E-02
DAV:  21    -0.233595547293E+03   -0.31063E-04   -0.15793E-04  6824   0.166E-01    0.322E-02
DAV:  22    -0.233595534114E+03    0.13179E-04   -0.24195E-05  5512   0.948E-02    0.293E-02
DAV:  23    -0.233595533451E+03    0.66257E-06   -0.19403E-05  4848   0.644E-02
   1 F= -.23359553E+03 E0= -.23359553E+03  d E =-.261561E-68  mag=     6.0001

MnSnO3, as DFT relaxed it:
R-3; a 5.365, b 5.365, c 14.360, α 90.0, β 90.0, γ 120.0
Mn 6c 0.333 0.667 0.030
Sn 6c 0.000 0.000 0.151
O 18f 0.959 0.641 0.087
Mn has 6 O at 2.11–2.33 Å; Sn has 6 O at 2.04–2.12 Å.

The relaxation of MnSnO3 on the coarser k-mesh, printed by the script:
step  energy/eV  volume/Å³  force/(eV/Å)  pressure/GPa  cycles
   1  -134.6478    120.537        0.0772        -1.711      22
   2  -134.6561    119.326        0.0101          0.04      13

VASP's OSZICAR for MnSnO3, on the final 5×6×5 k-mesh:
       N       E                     dE             d eps       ncg     rms          rms(c)
DAV:   1     0.195758858456E+04    0.19576E+04   -0.41269E+04 32476   0.969E+03
DAV:   2     0.420362275798E+03   -0.15372E+04   -0.14302E+04 36108   0.218E+03
DAV:   3    -0.633352948730E+02   -0.48370E+03   -0.45483E+03 37412   0.821E+02
DAV:   4    -0.159209588648E+03   -0.95874E+02   -0.92198E+02 35932   0.402E+02
DAV:   5    -0.178018217887E+03   -0.18809E+02   -0.18189E+02 37688   0.204E+02
DAV:   6    -0.180582151962E+03   -0.25639E+01   -0.24676E+01 37336   0.836E+01    0.468E+01
DAV:   7    -0.132971050134E+03    0.47611E+02   -0.87256E+01 35376   0.190E+02    0.298E+01
DAV:   8    -0.134265152034E+03   -0.12941E+01   -0.86774E+00 37680   0.808E+01    0.217E+01
DAV:   9    -0.134311511632E+03   -0.46360E-01   -0.49255E+00 36304   0.912E+01    0.119E+01
DAV:  10    -0.134660812248E+03   -0.34930E+00   -0.29227E+00 36000   0.346E+01    0.652E+00
DAV:  11    -0.134692650642E+03   -0.31838E-01   -0.31758E-01 34936   0.837E+00    0.488E+00
DAV:  12    -0.134682634715E+03    0.10016E-01   -0.35042E-02 37288   0.367E+00    0.380E+00
DAV:  13    -0.134657169363E+03    0.25465E-01   -0.19234E-01 33360   0.139E+01    0.760E-01
DAV:  14    -0.134657110995E+03    0.58368E-04   -0.25309E-02 37208   0.268E+00    0.302E-01
DAV:  15    -0.134656827341E+03    0.28365E-03   -0.29280E-03 36928   0.837E-01    0.196E-01
DAV:  16    -0.134656548670E+03    0.27867E-03   -0.79592E-04 35128   0.707E-01    0.573E-02
DAV:  17    -0.134656484290E+03    0.64380E-04   -0.16428E-04 32960   0.195E-01    0.393E-02
DAV:  18    -0.134656460019E+03    0.24270E-04   -0.48913E-05 25362   0.180E-01    0.157E-02
DAV:  19    -0.134656456732E+03    0.32875E-05   -0.11946E-05 20688   0.586E-02    0.119E-02
DAV:  20    -0.134656452990E+03    0.37415E-05   -0.23578E-06 15830   0.687E-02    0.194E-03
DAV:  21    -0.134656454457E+03   -0.14668E-05   -0.17662E-06 15656   0.338E-02
   1 F= -.13465645E+03 E0= -.13465645E+03  d E =-.707685E-44  mag=    10.0001

Mn3Cu3O8, as DFT relaxed it:
P4332; a 8.228, b 8.228, c 8.228, α 90.0, β 90.0, γ 90.0
Mn 12d 0.625 0.119 0.131
Cu 4b 0.125 0.875 0.375
Cu 8c 0.242 0.242 0.242
O 8c 0.867 0.867 0.867
O 24e 0.099 0.127 0.393
Mn has 6 O at 1.89–1.95 Å; Cu has 4 or 6 O at 1.96–2.09 Å.

The relaxation of Mn3Cu3O8 on the coarser k-mesh, printed by the script:
step   energy/eV  volume/Å³  force/(eV/Å)  pressure/GPa  cycles
   1  -591.47338    581.126        0.2886        -7.056      24
   2  -592.19485    563.827        0.1183        -2.236      14
   3  -592.23972    555.659        0.0503         0.588      15
   4  -592.24945    557.131        0.0162         0.497      16
   5  -592.23442    560.139        0.0259        -0.626      19
   6  -592.24354    558.487        0.0036        -0.472      15
   7   -592.2442    557.829        0.0036        -0.247      17
   8  -592.24971      557.1        0.0045         0.016      17

VASP's OSZICAR for Mn3Cu3O8, on the final 4×4×4 k-mesh:
       N       E                     dE             d eps       ncg     rms          rms(c)
DAV:   1     0.137261742720E+05    0.13726E+05   -0.23506E+05 15930   0.276E+03
DAV:   2     0.247198091456E+04   -0.11254E+05   -0.10578E+05 17850   0.117E+03
DAV:   3    -0.301159743944E+03   -0.27731E+04   -0.25668E+04 24780   0.696E+02
DAV:   4    -0.797390899352E+03   -0.49623E+03   -0.43834E+03 25920   0.345E+02
DAV:   5    -0.887404808692E+03   -0.90014E+02   -0.82254E+02 25455   0.195E+02
DAV:   6    -0.902277742538E+03   -0.14873E+02   -0.14097E+02 26385   0.594E+01    0.922E+01
DAV:   7    -0.599038162006E+03    0.30324E+03   -0.29228E+02 22890   0.183E+02    0.586E+01
DAV:   8    -0.604066362448E+03   -0.50282E+01   -0.16441E+02 24360   0.104E+02    0.726E+01
DAV:   9    -0.598624240547E+03    0.54421E+01   -0.53572E+01 25410   0.518E+01    0.490E+01
DAV:  10    -0.592437292770E+03    0.61869E+01   -0.66251E+00 24360   0.377E+01    0.294E+01
DAV:  11    -0.592302291539E+03    0.13500E+00   -0.14896E+01 25680   0.375E+01    0.179E+01
DAV:  12    -0.592342686251E+03   -0.40395E-01   -0.81434E+00 20985   0.261E+01    0.111E+01
DAV:  13    -0.592480414888E+03   -0.13773E+00   -0.21751E+00 21345   0.131E+01    0.780E+00
DAV:  14    -0.592222847180E+03    0.25757E+00   -0.11196E+00 23835   0.882E+00    0.432E+00
DAV:  15    -0.592333389803E+03   -0.11054E+00   -0.49506E-01 24300   0.637E+00    0.344E+00
DAV:  16    -0.592326763301E+03    0.66265E-02   -0.19322E-01 23340   0.498E+00    0.135E+00
DAV:  17    -0.592331431062E+03   -0.46678E-02   -0.37836E-02 25545   0.137E+00    0.846E-01
DAV:  18    -0.592331542742E+03   -0.11168E-03   -0.98742E-03 23670   0.112E+00    0.385E-01
DAV:  19    -0.592332899098E+03   -0.13564E-02   -0.84233E-03 25035   0.682E-01    0.399E-01
DAV:  20    -0.592332913698E+03   -0.14599E-04   -0.23289E-03 21405   0.390E-01    0.109E-01
DAV:  21    -0.592332983301E+03   -0.69604E-04   -0.68538E-04 19425   0.232E-01    0.121E-01
DAV:  22    -0.592332950341E+03    0.32960E-04   -0.32840E-04 19680   0.138E-01    0.398E-02
DAV:  23    -0.592332958776E+03   -0.84347E-05   -0.93208E-05 14400   0.641E-02
   1 F= -.59233296E+03 E0= -.59223924E+03  d E =-.187442E+00  mag=    32.0009
